# A search for the easiest sulfiding for F2-1: Sn4B6Pb5O18

Its self-consistent runs, the preliminary ones and those for corrections included. Energies and band edges depend on the cutoff and k-points, and different programs and functionals share no zero
| Program | Functional | Cutoff (eV) | Cell | Å³/atom | k-points | Energy (eV) | Pressure (GPa) | Largest force (eV/Å) |
| --- | --- | --- | --- | --- | --- | --- | --- | --- |
| VASP | r2scan+rvv10 (spin) | 500 | Sn2O4 | 12.091 | 15 | −83.33456 |  | 0.0493 |
| VASP | r2scan+rvv10 | 600 | Sn2O4 | 12.034 | 12 | −83.33603 | −0.226 | 0.0032 |
| VASP | r2scan+rvv10 | 600 | Sn2O4 | 12.034 | 42 | −83.34061 | −0.148 | 0.0051 |
| VASP | r2scan+rvv10 (spin) | 500 | B8Pb2O14 | 8.556 | 12 | −309.50372 |  | 0.0925 |
| VASP | r2scan+rvv10 | 600 | B8Pb2O14 | 8.488 | 8 | −309.50753 | 0.022 | 0.0172 |
| VASP | r2scan+rvv10 | 600 | B8Pb2O14 | 8.488 | 27 | −309.50671 | 0.007 | 0.0167 |
| VASP | r2scan+rvv10 | 600 | S1H2 | 650.000 | 1 | −14.82476 | −0.001 | 0.0001 |
| VASP | r2scan+rvv10 | 600 | S1H2 | 650.000 | 1 | −14.82476 | −0.001 | 0.0002 |
| VASP | r2scan+rvv10 | 600 | O1H2 | 650.000 | 1 | −15.06426 | −0.002 | 0.0012 |
| VASP | r2scan+rvv10 | 600 | O1H2 | 650.000 | 1 | −15.06427 | −0.002 | 0.0012 |
| VASP | r2scan+rvv10 (spin) | 500 | Pb4S4 | 26.762 | 12 | −259.18728 |  | 0.0161 |
| VASP | r2scan+rvv10 | 600 | Pb4S4 | 26.123 | 8 | −259.20565 | −0.004 | 0.0071 |
| VASP | r2scan+rvv10 | 600 | Pb4S4 | 26.123 | 27 | −258.96889 | 0.428 | 0.0062 |
| VASP | r2scan+rvv10 | 600 | Pb4S4 | 26.255 | 27 | −258.98092 | 0.034 | 0.0012 |
